# A search for the first reaction for F1-1: LuTiFeIrPt

Its self-consistent runs, the preliminary ones and those for corrections included. Energies and band edges depend on the cutoff and k-points, and different programs and functionals share no zero
| Program | Functional | Cutoff (eV) | Cell | Å³/atom | k-points | Energy (eV) | Pressure (GPa) | Largest force (eV/Å) |
| --- | --- | --- | --- | --- | --- | --- | --- | --- |
| VASP | r2scan+rvv10 (spin) | 500 | Ir2Ti2 | 14.977 | 20 | −138.75789 |  | 0.2275 |
| VASP | r2scan+rvv10 | 600 | Ir2Ti2 | 14.725 | 30 | −138.84492 | −0.158 | 0.0067 |
| VASP | r2scan+rvv10 (spin) | 500 | Ir2Ti2 | 14.725 | 74 | −138.82071 |  | 0.0606 |
| VASP | r2scan+rvv10 | 500 | Ir2Ti2 | 14.725 | 74 | −138.82072 |  | 0.0633 |
| VASP | r2scan+rvv10 | 600 | Ir2Ti2 | 14.725 | 301 | −138.85961 | 0.026 | 0.0633 |
| VASP | r2scan+rvv10 (spin) | 500 | Lu4Pt4 | 20.455 | 12 | −364.42646 |  | 0.1320 |
| VASP | r2scan+rvv10 | 600 | Lu4Pt4 | 20.461 | 16 | −364.44683 | −0.040 | 0.0064 |
| VASP | r2scan+rvv10 (spin) | 500 | Lu4Pt4 | 20.461 | 36 | −364.39894 |  | 0.0574 |
| VASP | r2scan+rvv10 | 500 | Lu4Pt4 | 20.461 | 36 | −364.39892 |  | 0.0581 |
| VASP | r2scan+rvv10 | 600 | Lu4Pt4 | 20.461 | 63 | −364.41392 | 0.172 | 0.0624 |
| VASP | r2scan+rvv10 | 600 | Lu4Pt4 | 20.496 | 63 | −364.42928 | 0.058 | 0.0204 |
| VASP | r2scan+rvv10 | 600 | O1H2 | 650.000 | 1 | −15.06426 | −0.002 | 0.0012 |
| VASP | r2scan+rvv10 (spin) | 500 | H24O12 | 7.553 | 6 | −189.25167 |  | 0.1471 |
| VASP | r2scan+rvv10 | 600 | H24O12 | 7.623 | 6 | −189.36414 | 0.038 | 0.0126 |
| VASP | r2scan+rvv10 | 600 | H24O12 | 7.623 | 16 | −189.36394 | −0.233 | 0.0126 |
| VASP | r2scan+rvv10 (spin) | 500 | H24O12 | 7.799 | 6 | −189.14530 |  | 0.1302 |
| VASP | r2scan+rvv10 | 600 | H24O12 | 7.701 | 6 | −189.29033 | 0.054 | 0.0072 |
| VASP | r2scan+rvv10 | 600 | H24O12 | 7.701 | 18 | −189.29000 | −0.189 | 0.0077 |
| VASP | r2scan+rvv10 (spin) | 500 | H8O4 | 6.227 | 12 | −63.04217 |  | 0.1829 |
| VASP | r2scan+rvv10 | 600 | H8O4 | 6.065 | 12 | −63.09342 | 0.128 | 0.0228 |
| VASP | r2scan+rvv10 | 600 | H8O4 | 6.065 | 40 | −63.09322 | −0.156 | 0.0229 |
| VASP | r2scan+rvv10 (spin) | 500 | Pt1Fe8 | 12.192 | 12 | −173.48673 |  | 0.0144 |
| VASP | r2scan+rvv10 (spin) | 600 | Pt1Fe8 | 11.913 | 15 | −174.00618 | −0.194 | 0.0092 |
| VASP | r2scan+rvv10 | 500 | Pt1Fe8 | 11.913 | 46 | −162.60456 |  | 0.9545 |
| VASP | r2scan+rvv10 (spin) | 500 | Pt1Fe8 | 11.913 | 46 | −173.51377 |  | 0.0933 |
| VASP | r2scan+rvv10 (spin) | 500 | Pt1Fe8 | 11.913 | 46 | −173.51377 |  | 0.0944 |
| VASP | r2scan+rvv10 (spin) | 500 | Pt1Fe8 | 11.913 | 46 | −170.56934 |  | 0.4321 |
| VASP | r2scan+rvv10 (spin) | 500 | Pt1Fe8 | 11.913 | 46 | −170.81969 |  | 0.3905 |
| VASP | r2scan+rvv10 (spin) | 500 | Pt1Fe8 | 11.913 | 46 | −170.69333 |  | 0.5531 |
| VASP | r2scan+rvv10 (spin) | 500 | Pt2Fe16 | 11.913 | 23 | −341.12215 |  | 0.5854 |
| VASP | r2scan+rvv10 (spin) | 500 | Pt1Fe8 | 11.913 | 126 | −171.18824 |  | 0.5645 |
| VASP | r2scan+rvv10 (spin) | 500 | Pt2Fe16 | 11.913 | 23 | −336.17496 |  | 0.2680 |
| VASP | r2scan+rvv10 (spin) | 500 | Pt2Fe16 | 11.913 | 23 | −342.54517 |  | 0.5011 |
| VASP | r2scan+rvv10 (spin) | 600 | Pt1Fe8 | 11.913 | 78 | −174.04204 | 2.525 | 0.0833 |
| VASP | r2scan+rvv10 (spin) | 600 | Pt1Fe8 | 12.067 | 78 | −174.05417 | −0.063 | 0.0040 |
| VASP | r2scan+rvv10 (spin) | 500 | Lu6H18 | 8.564 | 7 | −302.17105 |  | 0.1257 |
| VASP | r2scan+rvv10 | 600 | Lu6H18 | 8.528 | 7 | −302.26676 | −0.001 | 0.0093 |
| VASP | r2scan+rvv10 | 600 | Lu6H18 | 8.528 | 24 | −302.25427 | 0.160 | 0.0339 |
| VASP | r2scan+rvv10 | 600 | Lu6H18 | 8.528 | 19 | −302.25400 | 0.136 | 0.0313 |
| VASP | r2scan+rvv10 (spin) | 500 | Lu6Pt8 | 19.223 | 8 | −650.70275 |  | 0.1432 |
| VASP | r2scan+rvv10 | 600 | Lu6Pt8 | 19.120 | 10 | −650.79078 | 0.039 | 0.0110 |
| VASP | r2scan+rvv10 (spin) | 500 | Lu6Pt8 | 19.120 | 22 | −650.68466 |  | 0.0376 |
| VASP | r2scan+rvv10 | 500 | Lu6Pt8 | 19.120 | 22 | −650.68468 |  | 0.0376 |
| VASP | r2scan+rvv10 | 600 | Lu6Pt8 | 19.120 | 32 | −650.75801 | 0.059 | 0.0443 |
| VASP | r2scan+rvv10 (spin) | 500 | Lu2H2O2 | 9.849 | 16 | −108.04838 |  | 0.0496 |
| VASP | r2scan+rvv10 | 600 | Lu2H2O2 | 9.908 | 12 | −108.05692 | −0.085 | 0.0114 |
| VASP | r2scan+rvv10 | 600 | Lu2H2O2 | 9.908 | 45 | −108.05752 | −0.084 | 0.0110 |
| VASP | r2scan+rvv10 (spin) | 500 | Fe7Pt1 | 12.298 | 18 | −158.28141 |  | 0.0305 |
| VASP | r2scan+rvv10 (spin) | 600 | Fe7Pt1 | 12.188 | 22 | −158.73696 | 0.018 | 0.0005 |
| VASP | r2scan+rvv10 | 500 | Fe7Pt1 | 12.188 | 48 | −148.34035 |  | 1.2759 |
| VASP | r2scan+rvv10 (spin) | 500 | Fe7Pt1 | 12.188 | 48 | −158.29221 |  | 0.0335 |
| VASP | r2scan+rvv10 (spin) | 500 | Fe7Pt1 | 12.188 | 48 | −158.29219 |  | 0.0326 |
| VASP | r2scan+rvv10 (spin) | 500 | Fe7Pt1 | 12.188 | 48 | −153.48459 |  | 0.1051 |
| VASP | r2scan+rvv10 (spin) | 500 | Fe7Pt1 | 12.188 | 48 | −156.71711 |  | 0.3654 |
| VASP | r2scan+rvv10 (spin) | 500 | Fe7Pt1 | 12.188 | 48 | −156.33447 |  | 0.6546 |
| VASP | r2scan+rvv10 (spin) | 500 | Fe7Pt1 | 12.188 | 48 | −154.99788 |  | 0.3206 |
| VASP | r2scan+rvv10 (spin) | 500 | Fe7Pt1 | 12.188 | 48 | −155.95283 |  | 1.1084 |
| VASP | r2scan+rvv10 (spin) | 500 | Fe14Pt2 | 12.188 | 44 | −311.29631 |  | 0.6670 |
| VASP | r2scan+rvv10 (spin) | 500 | Fe7Pt1 | 12.188 | 56 | −158.28716 |  | 0.0278 |
| VASP | r2scan+rvv10 (spin) | 500 | Fe14Pt2 | 12.188 | 32 | −313.12245 |  | 0.9289 |
| VASP | r2scan+rvv10 (spin) | 500 | Fe14Pt2 | 12.188 | 32 | −313.78372 |  | 0.6376 |
| VASP | r2scan+rvv10 (spin) | 600 | Fe7Pt1 | 12.188 | 92 | −158.74960 | −1.116 | 0.0569 |
| VASP | r2scan+rvv10 (spin) | 500 | H6Ir2Lu2 | 9.335 | 17 | −207.43339 |  | 0.6378 |
| VASP | r2scan+rvv10 | 600 | H6Ir2Lu2 | 9.503 | 24 | −207.51166 | −0.093 | 0.0156 |
| VASP | r2scan+rvv10 (spin) | 500 | H6Ir2Lu2 | 9.503 | 51 | −207.38803 |  | 0.0942 |
| VASP | r2scan+rvv10 | 500 | H6Ir2Lu2 | 9.503 | 51 | −207.38804 |  | 0.0926 |
| VASP | r2scan+rvv10 | 600 | H6Ir2Lu2 | 9.503 | 99 | −207.41862 | −0.104 | 0.0839 |
| VASP | r2scan+rvv10 (spin) | 500 | Fe7Ir1 | 12.226 | 8 | −159.59209 |  | 0.0000 |
| VASP | r2scan+rvv10 (spin) | 600 | Fe7Ir1 | 12.120 | 10 | −159.98912 | 0.179 | 0.0000 |
| VASP | r2scan+rvv10 | 500 | Fe7Ir1 | 12.120 | 20 | −149.78780 |  | 0.0000 |
| VASP | r2scan+rvv10 (spin) | 500 | Fe7Ir1 | 12.120 | 20 | −159.59935 |  | 0.0000 |
| VASP | r2scan+rvv10 (spin) | 500 | Fe7Ir1 | 12.120 | 20 | −159.59936 |  | 0.0000 |
| VASP | r2scan+rvv10 (spin) | 500 | Fe7Ir1 | 12.120 | 20 | −155.28538 |  | 0.0000 |
| VASP | r2scan+rvv10 (spin) | 500 | Fe7Ir1 | 12.120 | 100 | −156.98956 |  | 0.0000 |
| VASP | r2scan+rvv10 (spin) | 500 | Fe14Ir2 | 12.120 | 14 | −314.61374 |  | 0.4706 |
| VASP | r2scan+rvv10 (spin) | 500 | Fe7Ir1 | 12.120 | 22 | −159.59393 |  | 0.0000 |
| VASP | r2scan+rvv10 (spin) | 500 | Fe7Ir1 | 12.120 | 40 | −159.59936 |  | 0.0000 |
| VASP | r2scan+rvv10 (spin) | 500 | Fe14Ir2 | 12.120 | 24 | −314.89713 |  | 0.6892 |
| VASP | r2scan+rvv10 (spin) | 600 | Fe7Ir1 | 12.120 | 29 | −160.07534 | −0.450 | 0.0000 |
| VASP | r2scan+rvv10 (spin) | 500 | Fe1Pt2Ti1 | 14.499 | 12 | −135.27463 |  | 0.0000 |
| VASP | r2scan+rvv10 (spin) | 600 | Fe1Pt2Ti1 | 14.296 | 21 | −135.38025 | 0.074 | 0.0000 |
| VASP | r2scan+rvv10 | 500 | Fe1Pt2Ti1 | 14.296 | 48 | −133.93841 |  | 0.0000 |
| VASP | r2scan+rvv10 (spin) | 500 | Fe1Pt2Ti1 | 14.296 | 48 | −135.27082 |  | 0.0000 |
| VASP | r2scan+rvv10 (spin) | 500 | Fe2Pt4Ti2 | 14.296 | 50 | −270.28102 |  | 0.0000 |
| VASP | r2scan+rvv10 (spin) | 500 | Fe1Pt2Ti1 | 14.296 | 50 | −135.27459 |  | 0.0000 |
| VASP | r2scan+rvv10 (spin) | 500 | Fe2Pt4Ti2 | 14.296 | 30 | −270.33538 |  | 0.0000 |
| VASP | r2scan+rvv10 (spin) | 500 | Fe1Pt2Ti1 | 14.296 | 46 | −135.27223 |  | 0.0000 |
| VASP | r2scan+rvv10 (spin) | 500 | Fe2Pt4Ti2 | 14.296 | 78 | −270.19159 |  | 0.0680 |
| VASP | r2scan+rvv10 (spin) | 500 | Fe1Pt2Ti1 | 14.296 | 59 | −135.27922 |  | 0.0000 |
| VASP | r2scan+rvv10 (spin) | 600 | Fe1Pt2Ti1 | 14.296 | 180 | −135.36978 | 0.221 | 0.0000 |
| VASP | r2scan+rvv10 (spin) | 500 | Fe5Pt1 | 12.616 | 19 | −127.81806 |  | 0.0570 |
| VASP | r2scan+rvv10 (spin) | 600 | Fe5Pt1 | 12.387 | 27 | −128.19981 | 0.040 | 0.0049 |
| VASP | r2scan+rvv10 | 500 | Fe5Pt1 | 12.387 | 69 | −120.34472 |  | 1.0025 |
| VASP | r2scan+rvv10 (spin) | 500 | Fe5Pt1 | 12.387 | 69 | −127.87798 |  | 0.0224 |
| VASP | r2scan+rvv10 (spin) | 500 | Fe5Pt1 | 12.387 | 69 | −127.87798 |  | 0.0215 |
| VASP | r2scan+rvv10 (spin) | 500 | Fe5Pt1 | 12.387 | 69 | −126.32823 |  | 0.5810 |
| VASP | r2scan+rvv10 (spin) | 500 | Fe5Pt1 | 12.387 | 69 | −125.94535 |  | 0.5398 |
| VASP | r2scan+rvv10 (spin) | 500 | Fe5Pt1 | 12.387 | 69 | −126.24413 |  | 0.5352 |
| VASP | r2scan+rvv10 (spin) | 500 | Fe5Pt1 | 12.387 | 69 | −126.11489 |  | 0.4605 |
| VASP | r2scan+rvv10 (spin) | 500 | Fe10Pt2 | 12.387 | 45 | −252.08285 |  | 0.2547 |
| VASP | r2scan+rvv10 (spin) | 500 | Fe5Pt1 | 12.387 | 69 | −125.62333 |  | 0.9403 |
| VASP | r2scan+rvv10 (spin) | 500 | Fe10Pt2 | 12.387 | 45 | −249.38948 |  | 0.2174 |
| VASP | r2scan+rvv10 (spin) | 500 | Fe10Pt2 | 12.387 | 66 | −253.64621 |  | 0.7709 |
| VASP | r2scan+rvv10 (spin) | 500 | Fe5Pt1 | 12.387 | 83 | −127.87223 |  | 0.0203 |
| VASP | r2scan+rvv10 (spin) | 600 | Fe5Pt1 | 12.387 | 115 | −128.21228 | 0.059 | 0.0122 |
| VASP | r2scan+rvv10 (spin) | 500 | Fe8Ir1 | 12.080 | 15 | −174.71665 |  | 0.1261 |
| VASP | r2scan+rvv10 (spin) | 600 | Fe8Ir1 | 11.923 | 15 | −175.27047 | −0.297 | 0.0024 |
| VASP | r2scan+rvv10 | 500 | Fe8Ir1 | 11.923 | 48 | −164.00947 |  | 0.7330 |
| VASP | r2scan+rvv10 (spin) | 500 | Fe8Ir1 | 11.923 | 48 | −174.72064 |  | 0.0376 |
| VASP | r2scan+rvv10 (spin) | 500 | Fe8Ir1 | 11.923 | 48 | −174.72064 |  | 0.0358 |
| VASP | r2scan+rvv10 (spin) | 500 | Fe8Ir1 | 11.923 | 48 | −172.25124 |  | 0.7956 |
| VASP | r2scan+rvv10 (spin) | 500 | Fe8Ir1 | 11.923 | 56 | −172.04344 |  | 0.9585 |
| VASP | r2scan+rvv10 (spin) | 500 | Fe16Ir2 | 11.923 | 34 | −338.72897 |  | 0.1576 |
| VASP | r2scan+rvv10 (spin) | 500 | Fe8Ir1 | 11.923 | 49 | −174.72358 |  | 0.0314 |
| VASP | r2scan+rvv10 (spin) | 500 | Fe16Ir2 | 11.923 | 34 | −345.05440 |  | 0.7947 |
| VASP | r2scan+rvv10 (spin) | 500 | Fe8Ir1 | 11.923 | 72 | −173.10401 |  | 0.5021 |
| VASP | r2scan+rvv10 (spin) | 500 | Fe16Ir2 | 11.923 | 34 | −345.11233 |  | 0.3203 |
| VASP | r2scan+rvv10 (spin) | 600 | Fe8Ir1 | 11.923 | 78 | −175.25888 | 1.517 | 0.0255 |
| VASP | r2scan+rvv10 (spin) | 500 | Lu1Ti2Pt5 | 16.212 | 12 | −330.90168 |  | 0.1574 |
| VASP | r2scan+rvv10 | 600 | Lu1Ti2Pt5 | 15.914 | 12 | −330.98096 | 0.071 | 0.0156 |
| VASP | r2scan+rvv10 (spin) | 500 | Lu1Ti2Pt5 | 15.914 | 30 | −331.02654 |  | 0.0586 |
| VASP | r2scan+rvv10 | 500 | Lu1Ti2Pt5 | 15.914 | 30 | −330.92236 |  | 0.0490 |
| VASP | r2scan+rvv10 (spin) | 600 | Lu1Ti2Pt5 | 15.914 | 48 | −331.09349 | 0.806 | 0.0630 |
| VASP | r2scan+rvv10 (spin) | 500 | Lu1Ti2Pt5 | 15.914 | 30 | −331.02654 |  | 0.0574 |
| VASP | r2scan+rvv10 (spin) | 500 | Lu1Ti2Pt5 | 15.914 | 30 | −330.92235 |  | 0.0475 |
| VASP | r2scan+rvv10 (spin) | 500 | Lu2Ti4Pt10 | 15.914 | 21 | −662.04538 |  | 0.0524 |
| VASP | r2scan+rvv10 (spin) | 500 | Lu1Ti2Pt5 | 15.914 | 30 | −331.02213 |  | 0.0560 |
| VASP | r2scan+rvv10 (spin) | 500 | Lu2Ti4Pt10 | 15.914 | 27 | −661.88900 |  | 0.0429 |
| VASP | r2scan+rvv10 (spin) | 600 | Lu1Ti2Pt5 | 15.914 | 48 | −331.09349 | 0.809 | 0.0651 |
